# More states and competing phases in DFT: Th4Sc2Pd2O13

DFT here is VASP in r²SCAN+rVV10.

S19, as DFT relaxed it:
P1; a 3.917, b 10.982, c 14.431, α 109.2, β 96.6, γ 92.9
Th 0.312 0.750 0.519
Th 0.715 0.941 0.369
Th 0.295 0.257 0.511
Th 0.454 0.898 0.812
Th 0.860 0.570 0.675
Th 0.888 0.073 0.659
Th 0.038 0.231 0.945
Th 0.672 0.545 0.066
Sc 0.139 0.113 0.241
Sc 0.206 0.395 0.219
Sc 0.497 0.362 0.785
Sc 0.553 0.861 0.117
Pd 0.969 0.464 0.427
Pd 0.088 0.702 0.913
Pd 0.275 0.031 0.038
Pd 0.943 0.652 0.286
O 0.345 0.437 0.667
O 0.376 0.695 0.668
O 0.217 0.817 0.372
O 0.064 0.934 0.118
O 0.379 0.943 0.662
O 0.152 0.305 0.332
O 0.797 0.128 0.511
O 0.220 0.065 0.371
O 0.804 0.625 0.521
O 0.806 0.877 0.516
O 0.638 0.036 0.239
O 0.794 0.377 0.517
O 0.935 0.774 0.805
O 0.154 0.205 0.129
O 0.707 0.470 0.208
O 0.957 0.026 0.809
O 0.400 0.193 0.655
O 0.701 0.756 0.205
O 0.800 0.535 0.831
O 0.149 0.430 0.077
O 0.553 0.355 0.932
O 0.439 0.860 0.969
O 0.523 0.111 0.953
O 0.977 0.275 0.794
O 0.221 0.659 0.037
O 0.225 0.562 0.358
Th has 7 or 8 O at 2.28–2.75 Å; Sc has 6 O at 2.05–2.37 Å; Pd has 4 O at 1.95–2.07 Å.

The relaxation of S19 on the coarser k-mesh, printed by the script:
step    energy/eV  volume/Å³  force/(eV/Å)  pressure/GPa  cycles
   1  -1015.47608    595.426        0.1832        -3.839      34
   2  -1015.67967    582.111        0.0802        -0.631      15
   3  -1015.68471    579.754        0.0687         0.063      14
   4  -1015.68616    579.534        0.0175         0.124      14

VASP's OSZICAR for S19, on the final 6×3×2 k-mesh:
       N       E                     dE             d eps       ncg     rms          rms(c)
DAV:   1    -0.101639174962E+04   -0.10164E+04   -0.19378E+01 16280   0.237E+01    0.108E+01
DAV:   2    -0.101566768880E+04    0.72406E+00   -0.38643E+00 14552   0.194E+01    0.619E+00
DAV:   3    -0.101568084554E+04   -0.13157E-01   -0.20042E+00 17072   0.778E+00    0.233E+00
DAV:   4    -0.101568116901E+04   -0.32347E-03   -0.23401E-01 17424   0.310E+00    0.163E+00
DAV:   5    -0.101568172543E+04   -0.55641E-03   -0.10509E-01 17800   0.149E+00    0.805E-01
DAV:   6    -0.101567865580E+04    0.30696E-02   -0.19532E-02 17368   0.676E-01    0.379E-01
DAV:   7    -0.101567842447E+04    0.23133E-03   -0.10812E-02 17480   0.495E-01    0.273E-01
DAV:   8    -0.101567852018E+04   -0.95705E-04   -0.14386E-03 17752   0.209E-01    0.679E-02
DAV:   9    -0.101567852494E+04   -0.47602E-05   -0.32188E-04 17168   0.102E-01    0.450E-02
DAV:  10    -0.101567853262E+04   -0.76806E-05   -0.68212E-05 10112   0.535E-02
   1 F= -.10156785E+04 E0= -.10156785E+04  d E =-.107568E-47

S22, as DFT relaxed it:
P1; a 3.918, b 11.010, c 13.779, α 93.8, β 97.3, γ 90.4
Th 0.473 0.629 0.358
Th 0.032 0.396 0.517
Th 0.464 0.133 0.368
Th 0.034 0.910 0.518
Th 0.165 0.915 0.805
Th 0.611 0.170 0.673
Th 0.582 0.657 0.651
Th 0.684 0.650 0.932
Sc 0.879 0.916 0.227
Sc 0.263 0.434 0.056
Sc 0.093 0.430 0.785
Sc 0.337 0.116 0.107
Pd 0.947 0.165 0.903
Pd 0.978 0.899 0.028
Pd 0.124 0.374 0.286
Pd 0.945 0.639 0.169
O 0.116 0.295 0.667
O 0.105 0.038 0.663
O 0.968 0.255 0.376
O 0.836 0.042 0.114
O 0.084 0.787 0.650
O 0.979 0.748 0.300
O 0.537 0.027 0.520
O 0.959 0.006 0.371
O 0.523 0.526 0.506
O 0.538 0.275 0.521
O 0.392 0.981 0.234
O 0.523 0.775 0.490
O 0.669 0.042 0.806
O 0.719 0.781 0.105
O 0.287 0.503 0.207
O 0.642 0.788 0.796
O 0.076 0.537 0.654
O 0.358 0.236 0.222
O 0.745 0.300 0.819
O 0.769 0.511 0.060
O 0.197 0.519 0.926
O 0.209 0.025 0.962
O 0.185 0.772 0.937
O 0.636 0.534 0.785
O 0.223 0.262 0.017
O 0.958 0.515 0.369
Th has 7 or 8 O at 2.28–2.68 Å; Sc has 5 or 6 O at 1.93–2.40 Å; Pd has 4 O at 1.98–2.10 Å.

The relaxation of S22 on the coarser k-mesh, printed by the script:
step    energy/eV  volume/Å³  force/(eV/Å)  pressure/GPa  cycles
   1  -1015.24411    603.789        0.1927        -3.806      13
   2  -1015.44114    587.225        0.0512         0.275      15
   3  -1015.44325     588.22        0.0253         0.025      15

VASP's OSZICAR for S22, on the final 6×2×2 k-mesh:
       N       E                     dE             d eps       ncg     rms          rms(c)
DAV:   1    -0.101567645005E+04   -0.10157E+04   -0.15316E+01 12568   0.186E+01    0.777E+00
DAV:   2    -0.101547370492E+04    0.20275E+00   -0.22042E+00 11328   0.135E+01    0.498E+00
DAV:   3    -0.101546665305E+04    0.70519E-02   -0.10411E+00 14248   0.547E+00    0.186E+00
DAV:   4    -0.101546247114E+04    0.41819E-02   -0.10908E-01 13968   0.246E+00    0.136E+00
DAV:   5    -0.101546451493E+04   -0.20438E-02   -0.50081E-02 14440   0.939E-01    0.815E-01
DAV:   6    -0.101546154648E+04    0.29685E-02   -0.17364E-02 13808   0.619E-01    0.234E-01
DAV:   7    -0.101546188844E+04   -0.34196E-03   -0.57362E-03 14056   0.360E-01    0.307E-01
DAV:   8    -0.101546189980E+04   -0.11362E-04   -0.70461E-04 14456   0.164E-01    0.136E-01
DAV:   9    -0.101546188026E+04    0.19544E-04   -0.55429E-04 13736   0.111E-01    0.428E-02
DAV:  10    -0.101546188667E+04   -0.64113E-05   -0.69564E-05  8624   0.513E-02
   1 F= -.10154619E+04 E0= -.10154619E+04  d E =-.118633E-21

S26, as DFT relaxed it:
P1; a 3.920, b 10.944, c 13.647, α 89.6, β 82.8, γ 89.3
Th 0.519 0.359 0.365
Th 0.968 0.609 0.515
Th 0.527 0.877 0.374
Th 0.844 0.098 0.802
Th 0.397 0.853 0.660
Th 0.424 0.344 0.649
Th 0.307 0.350 0.948
Th 0.841 0.597 0.806
Sc 0.910 0.086 0.527
Sc 0.109 0.078 0.231
Sc 0.714 0.583 0.079
Sc 0.666 0.879 0.100
Pd 0.075 0.847 0.896
Pd 0.020 0.098 0.029
Pd 0.865 0.620 0.287
Pd 0.050 0.360 0.171
O 0.900 0.724 0.662
O 0.890 0.976 0.656
O 0.033 0.754 0.370
O 0.160 0.950 0.109
O 0.933 0.216 0.647
O 0.015 0.250 0.294
O 0.457 0.988 0.521
O 0.026 0.008 0.379
O 0.464 0.479 0.510
O 0.464 0.734 0.515
O 0.600 0.006 0.233
O 0.562 0.231 0.492
O 0.337 0.972 0.805
O 0.296 0.213 0.106
O 0.682 0.483 0.219
O 0.363 0.223 0.797
O 0.911 0.473 0.657
O 0.663 0.735 0.193
O 0.339 0.718 0.811
O 0.213 0.503 0.076
O 0.784 0.476 0.947
O 0.770 0.978 0.960
O 0.820 0.227 0.944
O 0.350 0.470 0.802
O 0.789 0.732 0.990
O 0.025 0.484 0.374
Th has 7 or 8 O at 2.24–2.62 Å; Sc has 6 O at 2.01–2.38 Å; Pd has 4 O at 1.96–2.08 Å.

The relaxation of S26 on the coarser k-mesh, printed by the script:
step    energy/eV  volume/Å³  force/(eV/Å)  pressure/GPa  cycles
   1   -1015.2459    600.633         0.172        -3.794      32
   2   -1015.4744    586.508        0.1175        -0.789      16
   3  -1015.51311    580.836        0.1826         0.213      15
   4  -1015.52436    577.695        0.2793         0.692      15
   5  -1015.53716    578.999        0.1192         0.418      13
   6   -1015.5462    579.683        0.0626         0.201      14
   7  -1015.54928    580.682        0.0546        -0.064      14
   8  -1015.54945    580.728        0.0173        -0.043      17

VASP's OSZICAR for S26, on the final 6×2×2 k-mesh:
       N       E                     dE             d eps       ncg     rms          rms(c)
DAV:   1    -0.101586859077E+04   -0.10159E+04   -0.15588E+01 12616   0.202E+01    0.781E+00
DAV:   2    -0.101558098096E+04    0.28761E+00   -0.25890E+00 11456   0.152E+01    0.515E+00
DAV:   3    -0.101557503383E+04    0.59471E-02   -0.92075E-01 14264   0.557E+00    0.188E+00
DAV:   4    -0.101557559716E+04   -0.56333E-03   -0.11754E-01 14392   0.216E+00    0.136E+00
DAV:   5    -0.101557469905E+04    0.89811E-03   -0.28748E-02 14560   0.928E-01    0.764E-01
DAV:   6    -0.101557344905E+04    0.12500E-02   -0.96060E-03 13536   0.616E-01    0.212E-01
DAV:   7    -0.101557345812E+04   -0.90753E-05   -0.53745E-03 14288   0.350E-01    0.237E-01
DAV:   8    -0.101557352428E+04   -0.66154E-04   -0.10600E-03 14192   0.177E-01    0.125E-01
DAV:   9    -0.101557351936E+04    0.49155E-05   -0.37966E-04 12728   0.107E-01    0.532E-02
DAV:  10    -0.101557353146E+04   -0.12097E-04   -0.73563E-05  8288   0.547E-02
   1 F= -.10155735E+04 E0= -.10155735E+04  d E =-.133385E-62

S27, as DFT relaxed it:
P1; a 3.920, b 10.944, c 13.649, α 89.6, β 82.8, γ 89.3
Th 0.523 0.358 0.364
Th 0.972 0.607 0.514
Th 0.530 0.876 0.373
Th 0.848 0.096 0.801
Th 0.401 0.851 0.659
Th 0.428 0.342 0.648
Th 0.311 0.349 0.946
Th 0.845 0.596 0.805
Sc 0.914 0.085 0.526
Sc 0.112 0.076 0.230
Sc 0.719 0.582 0.078
Sc 0.670 0.877 0.099
Pd 0.079 0.845 0.895
Pd 0.023 0.096 0.028
Pd 0.870 0.619 0.286
Pd 0.054 0.358 0.170
O 0.903 0.723 0.661
O 0.894 0.974 0.655
O 0.037 0.753 0.369
O 0.164 0.948 0.108
O 0.937 0.214 0.646
O 0.018 0.248 0.293
O 0.461 0.986 0.520
O 0.030 0.006 0.378
O 0.468 0.478 0.509
O 0.468 0.733 0.514
O 0.604 0.005 0.232
O 0.565 0.229 0.491
O 0.340 0.971 0.804
O 0.300 0.211 0.105
O 0.687 0.482 0.218
O 0.366 0.221 0.796
O 0.915 0.472 0.656
O 0.668 0.733 0.191
O 0.343 0.716 0.810
O 0.218 0.501 0.075
O 0.788 0.474 0.946
O 0.775 0.976 0.959
O 0.824 0.226 0.943
O 0.354 0.468 0.801
O 0.793 0.730 0.989
O 0.029 0.482 0.373
Th has 7 or 8 O at 2.24–2.63 Å; Sc has 6 O at 2.01–2.38 Å; Pd has 4 O at 1.96–2.08 Å.

The relaxation of S27 on the coarser k-mesh, printed by the script:
step    energy/eV  volume/Å³  force/(eV/Å)  pressure/GPa  cycles
   1  -1015.34003    596.414        0.1687        -3.842      16
   2  -1015.54709    582.255        0.0389        -0.449      17
   3  -1015.54918    580.523        0.0213         0.139      15
   4   -1015.5496    580.889        0.0257         0.005      18

VASP's OSZICAR for S27, on the final 6×2×2 k-mesh:
       N       E                     dE             d eps       ncg     rms          rms(c)
DAV:   1    -0.101579686490E+04   -0.10158E+04   -0.15514E+01 12600   0.188E+01    0.782E+00
DAV:   2    -0.101558179271E+04    0.21507E+00   -0.22402E+00 11280   0.137E+01    0.499E+00
DAV:   3    -0.101557596396E+04    0.58287E-02   -0.10390E+00 14120   0.534E+00    0.189E+00
DAV:   4    -0.101557415512E+04    0.18088E-02   -0.11147E-01 13912   0.236E+00    0.138E+00
DAV:   5    -0.101557634057E+04   -0.21855E-02   -0.51647E-02 14488   0.973E-01    0.842E-01
DAV:   6    -0.101557323643E+04    0.31041E-02   -0.17339E-02 13872   0.642E-01    0.224E-01
DAV:   7    -0.101557354028E+04   -0.30385E-03   -0.59607E-03 14016   0.361E-01    0.268E-01
DAV:   8    -0.101557356222E+04   -0.21933E-04   -0.74138E-04 14544   0.167E-01    0.102E-01
DAV:   9    -0.101557355879E+04    0.34240E-05   -0.48670E-04 13456   0.994E-02    0.334E-02
DAV:  10    -0.101557356487E+04   -0.60818E-05   -0.58695E-05  7864   0.503E-02
   1 F= -.10155736E+04 E0= -.10155736E+04  d E =-.201443E-57

S44, as DFT relaxed it:
Cm; a 24.145, b 3.960, c 13.120, α 90.0, β 92.9, γ 90.0
Th 2a 0.893 0.500 0.572
Th 2a 0.612 0.500 0.906
Th 2a 0.535 0.500 0.624
Th 2a 0.973 0.500 0.846
Th 2a 0.891 0.000 0.057
Th 2a 0.600 0.000 0.404
Th 2a 0.530 0.000 0.122
Th 2a 0.960 0.000 0.347
Sc 2a 0.854 0.000 0.792
Sc 2a 0.736 0.000 0.967
Sc 2a 0.847 0.500 0.259
Sc 2a 0.728 0.500 0.409
Pd 2a 0.637 0.000 0.714
Pd 2a 0.778 0.000 0.548
Pd 2a 0.627 0.500 0.213
Pd 2a 0.736 0.500 0.139
O 2a 0.983 0.500 0.662
O 2a 0.591 0.000 0.580
O 2a 0.666 0.000 0.863
O 2a 0.880 0.500 0.759
O 2a 0.706 0.500 0.989
O 2a 0.524 0.500 0.803
O 2a 0.944 0.000 0.528
O 2a 0.923 0.000 0.882
O 2a 0.812 0.000 0.917
O 2a 0.791 0.500 0.526
O 2a 0.849 0.000 0.632
O 2a 0.559 0.000 0.943
O 2a 0.624 0.500 0.722
O 2a 0.979 0.000 0.163
O 2a 0.585 0.500 0.077
O 2a 0.647 0.500 0.364
O 2a 0.876 0.000 0.245
O 2a 0.709 0.000 0.454
O 2a 0.512 0.000 0.309
O 2a 0.951 0.500 0.018
O 2a 0.904 0.500 0.388
O 2a 0.768 0.500 0.286
O 2a 0.748 0.000 0.118
O 2a 0.854 0.500 0.107
O 2a 0.548 0.500 0.448
O 2a 0.615 0.000 0.226
Th has 8 O at 2.28–2.67 Å; Sc has 5 O at 1.92–2.14 Å; Pd has 4 O at 1.99–2.06 Å.

The relaxation of S44 on the coarser k-mesh, printed by the script:
step    energy/eV  volume/Å³  force/(eV/Å)  pressure/GPa  cycles
   1  -1014.01454    644.368        0.5021        -3.487      89
   2  -1014.21295    632.207        0.1449        -1.223      15
   3  -1014.23443    626.114        0.1361         0.251      17
   4   -1014.2386    626.058        0.0549         0.116      14
   5  -1014.23942    626.644        0.0102        -0.066      16
   6   -1014.5623    626.644        0.1912         -0.08      72
   7  -1014.57078    626.506        0.0507         0.001      14
   8  -1014.57111    626.464        0.0126         0.089      17

VASP's OSZICAR for S44, on the final 6×2×2 k-mesh:
       N       E                     dE             d eps       ncg     rms          rms(c)
DAV:   1    -0.102688158642E+04   -0.10269E+04   -0.21492E+01 10976   0.453E+01    0.411E+01
DAV:   2    -0.108755334403E+04   -0.60672E+02   -0.18569E+02 11104   0.854E+01    0.451E+01
DAV:   3    -0.104547541085E+04    0.42078E+02   -0.13831E+02 11768   0.664E+01    0.410E+01
DAV:   4    -0.103265923528E+04    0.12816E+02   -0.35981E+01 11864   0.311E+01    0.305E+01
DAV:   5    -0.102664384582E+04    0.60154E+01   -0.15422E+01 12352   0.182E+01    0.245E+01
DAV:   6    -0.101770597991E+04    0.89379E+01   -0.17895E+01 11928   0.184E+01    0.119E+01
DAV:   7    -0.101576977538E+04    0.19362E+01   -0.37292E+00 12264   0.108E+01    0.775E+00
DAV:   8    -0.101546137750E+04    0.30840E+00   -0.24895E+00 12216   0.533E+00    0.667E+00
DAV:   9    -0.101531183122E+04    0.14955E+00   -0.23372E-01 12288   0.272E+00    0.537E+00
DAV:  10    -0.101555875506E+04   -0.24692E+00   -0.83717E-02  9824   0.296E+00    0.598E+00
DAV:  11    -0.101510760278E+04    0.45115E+00   -0.33582E-01 12232   0.428E+00    0.396E+00
DAV:  12    -0.101478701048E+04    0.32059E+00   -0.74091E-01 11864   0.610E+00    0.346E+00
DAV:  13    -0.101474849171E+04    0.38519E-01   -0.24000E-01 12144   0.188E+00    0.234E+00
DAV:  14    -0.101473297775E+04    0.15514E-01   -0.47651E-02 12552   0.926E-01    0.210E+00
DAV:  15    -0.101467999468E+04    0.52983E-01   -0.23199E-02 12072   0.132E+00    0.201E+00
DAV:  16    -0.101459627571E+04    0.83719E-01   -0.78024E-02 11928   0.253E+00    0.136E+00
DAV:  17    -0.101457542124E+04    0.20854E-01   -0.16977E-01 11696   0.196E+00    0.850E-01
DAV:  18    -0.101457707718E+04   -0.16559E-02   -0.34956E-02 11960   0.722E-01    0.764E-01
DAV:  19    -0.101457549075E+04    0.15864E-02   -0.57258E-03 12320   0.405E-01    0.671E-01
DAV:  20    -0.101457413387E+04    0.13569E-02   -0.94855E-03 11544   0.836E-01    0.517E-01
DAV:  21    -0.101457321879E+04    0.91508E-03   -0.77877E-03 12096   0.411E-01    0.362E-01
DAV:  22    -0.101457456668E+04   -0.13479E-02   -0.23709E-03 12208   0.330E-01    0.414E-01
DAV:  23    -0.101457275761E+04    0.18091E-02   -0.14498E-03 11768   0.267E-01    0.269E-01
DAV:  24    -0.101457146611E+04    0.12915E-02   -0.29812E-03 11608   0.445E-01    0.191E-01
DAV:  25    -0.101457168684E+04   -0.22073E-03   -0.24042E-03 11592   0.176E-01    0.198E-01
DAV:  26    -0.101457165611E+04    0.30732E-04   -0.14148E-04  9720   0.789E-02    0.177E-01
DAV:  27    -0.101457146813E+04    0.18798E-03   -0.32207E-04 10536   0.862E-02    0.140E-01
DAV:  28    -0.101457132787E+04    0.14026E-03   -0.34891E-04 11288   0.112E-01    0.102E-01
DAV:  29    -0.101457129478E+04    0.33085E-04   -0.13164E-04  9752   0.471E-02    0.839E-02
DAV:  30    -0.101457128947E+04    0.53127E-05   -0.10660E-05  5352   0.278E-02
   1 F= -.10145713E+04 E0= -.10145713E+04  d E =-.872217E-05

S46, as DFT relaxed it:
Cm; a 12.916, b 4.000, c 11.886, α 90.0, β 103.5, γ 90.0
Th 2a 0.417 0.000 0.729
Th 2a 0.497 0.000 0.276
Th 2a 0.309 0.500 0.434
Th 2a 0.109 0.000 0.569
Sc 2a 0.210 0.500 0.819
Sc 2a 0.420 0.500 0.008
Pd 2a 0.177 0.000 0.229
Pd 2a 0.120 0.500 0.036
O 2a 0.286 0.000 0.537
O 2a 0.329 0.000 0.313
O 2a 0.014 0.000 0.183
O 2a 0.232 0.000 0.757
O 2a 0.461 0.000 0.043
O 2a 0.132 0.500 0.446
O 2a 0.433 0.500 0.614
O 2a 0.089 0.500 0.661
O 2a 0.267 0.500 0.001
O 2a 0.382 0.500 0.830
O 2a 0.069 0.500 0.870
O 2a 0.476 0.500 0.394
O 2a 0.169 0.500 0.217
Th has 7 or 8 O at 2.27–2.71 Å; Sc has 5 or 6 O at 1.95–2.19 Å; Pd has 4 O at 1.93–2.09 Å.

The relaxation of S46 on the coarser k-mesh, printed by the script:
step   energy/eV  volume/Å³  force/(eV/Å)  pressure/GPa  cycles
   1  -507.40191    305.868         0.251        -3.782      13
   2  -507.50337    297.879        0.0799         0.326      15
   3  -507.50471     298.47        0.0227        -0.016      14

VASP's OSZICAR for S46, on the final 6×4×2 k-mesh:
       N       E                     dE             d eps       ncg     rms          rms(c)
DAV:   1    -0.507683222056E+03   -0.50768E+03   -0.88062E+00 10648   0.183E+01    0.636E+00
DAV:   2    -0.507563966584E+03    0.11926E+00   -0.12970E+00 10540   0.108E+01    0.373E+00
DAV:   3    -0.507539570903E+03    0.24396E-01   -0.51418E-01 11544   0.527E+00    0.206E+00
DAV:   4    -0.507533594329E+03    0.59766E-02   -0.11723E-01 10898   0.265E+00    0.100E+00
DAV:   5    -0.507532716953E+03    0.87738E-03   -0.20524E-02 11560   0.119E+00    0.483E-01
DAV:   6    -0.507530983780E+03    0.17332E-02   -0.77529E-03 11232   0.660E-01    0.308E-01
DAV:   7    -0.507531333433E+03   -0.34965E-03   -0.50427E-03 10952   0.355E-01    0.281E-01
DAV:   8    -0.507531312911E+03    0.20522E-04   -0.72859E-04 11610   0.237E-01    0.104E-01
DAV:   9    -0.507531309479E+03    0.34321E-05   -0.43752E-04 11464   0.124E-01    0.376E-02
DAV:  10    -0.507531313833E+03   -0.43540E-05   -0.41304E-05  7994   0.535E-02
   1 F= -.50753131E+03 E0= -.50753131E+03  d E =-.207365E-17

PdO, as DFT relaxed it:
P42/mmc; a 3.041, b 3.041, c 5.351, α 90.0, β 90.0, γ 90.0
Pd 2c 0.500 0.000 0.500
O 2e 0.000 0.000 0.750
Pd has 4 O at 2.03 Å.

The relaxation of PdO on the coarser k-mesh, printed by the script:
step  energy/eV  volume/Å³  force/(eV/Å)  pressure/GPa  cycles
   1  -56.13909     50.155             0        -2.333       9
   2  -56.14416     49.472             0         0.166      11

VASP's OSZICAR for PdO, on the final 11×11×6 k-mesh:
       N       E                     dE             d eps       ncg     rms          rms(c)
DAV:   1    -0.561654782784E+02   -0.56165E+02   -0.79975E-01  9368   0.116E+01    0.157E+00
DAV:   2    -0.561511506796E+02    0.14328E-01   -0.71108E-02 10928   0.554E+00    0.104E+00
DAV:   3    -0.561494249148E+02    0.17258E-02   -0.97659E-03 11040   0.183E+00    0.632E-01
DAV:   4    -0.561499427888E+02   -0.51787E-03   -0.35624E-03 10280   0.752E-01    0.156E-01
DAV:   5    -0.561499674605E+02   -0.24672E-04   -0.57955E-04 11880   0.366E-01    0.566E-02
DAV:   6    -0.561499540392E+02    0.13421E-04   -0.48717E-05 10840   0.136E-01    0.164E-02
DAV:   7    -0.561499552769E+02   -0.12377E-05   -0.94759E-06  9632   0.398E-02    0.645E-03
DAV:   8    -0.561499549435E+02    0.33342E-06   -0.46875E-07  5168   0.140E-02
   1 F= -.56149955E+02 E0= -.56148016E+02  d E =-.387711E-02

ScPd2O4, as DFT relaxed it:
I41/a (origin choice 1); a 5.555, b 5.555, c 9.745, α 90.0, β 90.0, γ 90.0
Sc 4a 0.000 0.500 0.250
Pd 8d 0.250 0.000 0.375
O 16f 0.667 0.676 0.303
Sc has 8 O at 2.16–2.35 Å; Pd has 4 O at 1.99–2.01 Å.

The relaxation of ScPd2O4 on the coarser k-mesh, printed by the script:
step   energy/eV  volume/Å³  force/(eV/Å)  pressure/GPa  cycles
   1  -182.41688    152.148        0.0908        -2.513      22
   2  -182.43284    150.359        0.0101         0.074      11

VASP's OSZICAR for ScPd2O4, on the final 7×7×7 k-mesh:
       N       E                     dE             d eps       ncg     rms          rms(c)
DAV:   1     0.377940254931E+04    0.37794E+04   -0.78764E+04 20352   0.222E+03
DAV:   2     0.332120165496E+03   -0.34473E+04   -0.33180E+04 20312   0.123E+03
DAV:   3    -0.220357851922E+03   -0.55248E+03   -0.51480E+03 37120   0.526E+02
DAV:   4    -0.278275177765E+03   -0.57917E+02   -0.53814E+02 35832   0.198E+02
DAV:   5    -0.284132033328E+03   -0.58569E+01   -0.55167E+01 36240   0.563E+01
DAV:   6    -0.284968883969E+03   -0.83685E+00   -0.79882E+00 36088   0.173E+01    0.823E+01
DAV:   7    -0.186655888968E+03    0.98313E+02   -0.66437E+01 32448   0.822E+01    0.530E+01
DAV:   8    -0.182341081451E+03    0.43148E+01   -0.37882E+01 34664   0.528E+01    0.437E+01
DAV:   9    -0.182865707296E+03   -0.52463E+00   -0.32836E+00 31840   0.152E+01    0.457E+01
DAV:  10    -0.182898604309E+03   -0.32897E-01   -0.82962E-01 31936   0.828E+00    0.722E+01
DAV:  11    -0.182378981203E+03    0.51962E+00   -0.61218E+00 30816   0.273E+01    0.269E+00
DAV:  12    -0.182462859315E+03   -0.83878E-01   -0.60140E-01 32656   0.657E+00    0.477E+00
DAV:  13    -0.182448953191E+03    0.13906E-01   -0.58326E-02 34062   0.288E+00    0.988E-01
DAV:  14    -0.182453752959E+03   -0.47998E-02   -0.19094E-02 35112   0.102E+00    0.783E-01
DAV:  15    -0.182455607022E+03   -0.18541E-02   -0.29169E-03 33270   0.632E-01    0.229E-01
DAV:  16    -0.182455899624E+03   -0.29260E-03   -0.93659E-04 34696   0.264E-01    0.226E-01
DAV:  17    -0.182455975121E+03   -0.75497E-04   -0.15303E-04 30360   0.104E-01    0.516E-02
DAV:  18    -0.182455992915E+03   -0.17794E-04   -0.23949E-05 20608   0.535E-02    0.462E-02
DAV:  19    -0.182455992179E+03    0.73593E-06   -0.93942E-06 16336   0.346E-02
   1 F= -.18245599E+03 E0= -.18244511E+03  d E =-.217592E-01  mag=    -0.0088

Sc2Pd2O7, as DFT relaxed it:
Fd-3m (origin choice 1); a 9.783, b 9.783, c 9.783, α 90.0, β 90.0, γ 90.0
Sc 16d 0.375 0.625 0.375
Pd 16c 0.625 0.875 0.375
O 48f 0.472 0.250 0.250
O 8b 0.000 0.000 0.500
Sc has 8 O at 2.12–2.29 Å; Pd has 6 O at 1.97 Å.

The relaxation of Sc2Pd2O7 on the coarser k-mesh, printed by the script:
step   energy/eV  volume/Å³  force/(eV/Å)  pressure/GPa  cycles
   1  -265.99126    236.092        0.0485        -1.879      10
   2  -266.00726    234.098        0.0017         0.036      13

VASP's OSZICAR for Sc2Pd2O7, on the final 4×4×4 k-mesh:
       N       E                     dE             d eps       ncg     rms          rms(c)
DAV:   1    -0.266300668961E+03   -0.26630E+03   -0.54145E+00  3424   0.189E+01    0.417E+00
DAV:   2    -0.266029447931E+03    0.27122E+00   -0.15062E+00  2808   0.201E+01    0.436E+00
DAV:   3    -0.265999716525E+03    0.29731E-01   -0.24095E-01  3368   0.678E+00    0.221E+00
DAV:   4    -0.266006537668E+03   -0.68211E-02   -0.84733E-02  3912   0.170E+00    0.992E-01
DAV:   5    -0.266007224049E+03   -0.68638E-03   -0.60033E-03  3784   0.703E-01    0.200E-01
DAV:   6    -0.266007107161E+03    0.11689E-03   -0.18005E-03  3776   0.502E-01    0.886E-02
DAV:   7    -0.266007047073E+03    0.60088E-04   -0.35423E-04  3544   0.242E-01    0.447E-02
DAV:   8    -0.266007050188E+03   -0.31148E-05   -0.48647E-05  2576   0.564E-02
   1 F= -.26600705E+03 E0= -.26600705E+03  d E =-.558480E-15
